# A search for the voltage window for F1-1: Mg5Sn4O2F14

Its self-consistent runs, the preliminary ones and those for corrections included. Energies and band edges depend on the cutoff and k-points, and different programs and functionals share no zero
| Program | Functional | Cutoff (eV) | Cell | Å³/atom | k-points | Energy (eV) | Pressure (GPa) | Largest force (eV/Å) |
| --- | --- | --- | --- | --- | --- | --- | --- | --- |
| VASP | r2scan+rvv10 (spin) | 500 | Mg2F4 | 10.788 | 20 | −42.61829 |  | 0.0567 |
| VASP | r2scan+rvv10 | 600 | Mg2F4 | 10.663 | 16 | −42.62235 | −0.072 | 0.0026 |
| VASP | r2scan+rvv10 | 600 | Mg2F4 | 10.663 | 63 | −42.62247 | −0.071 | 0.0030 |
| VASP | r2scan+rvv10 (spin) | 500 | Sn8F16 | 18.086 | 6 | −297.78426 |  | 0.1090 |
| VASP | r2scan+rvv10 | 600 | Sn8F16 | 16.643 | 6 | −297.94441 | 0.045 | 0.0163 |
| VASP | r2scan+rvv10 | 600 | Sn8F16 | 16.643 | 20 | −297.94744 | 0.075 | 0.0169 |
| VASP | r2scan+rvv10 (spin) | 500 | Sn2O4 | 12.091 | 15 | −83.33456 |  | 0.0493 |
| VASP | r2scan+rvv10 | 600 | Sn2O4 | 12.034 | 12 | −83.33603 | −0.226 | 0.0032 |
| VASP | r2scan+rvv10 | 600 | Sn2O4 | 12.034 | 42 | −83.34061 | −0.148 | 0.0051 |
| VASP | r2scan+rvv10 (spin) | 500 | Mg2F4 | 10.794 | 15 | −42.63151 |  | 0.0286 |
| VASP | r2scan+rvv10 | 600 | Mg2F4 | 10.663 | 12 | −42.62252 | −0.068 | 0.0003 |
| VASP | r2scan+rvv10 | 600 | Mg2F4 | 10.663 | 42 | −42.62253 | −0.066 | 0.0005 |
| VASP | r2scan+rvv10 (spin) | 500 | Sn12O24 | 12.013 | 6 | −499.65001 |  | 0.0407 |
| VASP | r2scan+rvv10 | 600 | Sn12O24 | 11.934 | 6 | −499.66321 | 0.078 | 0.0116 |
| VASP | r2scan+rvv10 | 600 | Sn12O24 | 11.934 | 18 | −499.67825 | 0.047 | 0.0098 |
| VASP | r2scan+rvv10 (spin) | 500 | Sn16O4F24 | 19.535 | 4 | −578.66340 |  | 0.0851 |
| VASP | r2scan+rvv10 | 600 | Sn16O4F24 | 18.435 | 4 | −578.75719 | −0.009 | 0.0161 |
| VASP | r2scan+rvv10 | 600 | Sn16O4F24 | 18.435 | 12 | −578.76104 | −0.007 | 0.0170 |
| VASP | r2scan+rvv10 (spin) | 500 | Sn6F16 | 15.813 | 8 | −248.16874 |  | 0.0759 |
| VASP | r2scan+rvv10 | 600 | Sn6F16 | 15.059 | 6 | −248.22422 | −0.109 | 0.0074 |
| VASP | r2scan+rvv10 | 600 | Sn6F16 | 15.059 | 21 | −248.22330 | −0.064 | 0.0089 |
| VASP | r2scan+rvv10 (spin) | 500 | Sn14F32 | 17.324 | 4 | −545.99245 |  | 0.0769 |
| VASP | r2scan+rvv10 | 600 | Sn14F32 | 16.452 | 4 | −546.11126 | 0.049 | 0.0054 |
| VASP | r2scan+rvv10 | 600 | Sn14F32 | 16.452 | 13 | −546.11216 | 0.034 | 0.0077 |
| VASP | r2scan+rvv10 (spin) | 500 | Sn4F8 | 16.429 | 10 | −149.03526 |  | 0.0919 |
| VASP | r2scan+rvv10 | 600 | Sn4F8 | 16.483 | 8 | −149.04517 | 0.054 | 0.0113 |
| VASP | r2scan+rvv10 | 600 | Sn4F8 | 16.483 | 26 | −149.04523 | −0.001 | 0.0138 |
